# A search under pressure: Na3LiGa2Cu3Ag3I12

DFT here is VASP in r²SCAN+rVV10.

P1 at 12 GPa, as DFT relaxed it:
P1; a 5.907, b 7.757, c 23.681, α 92.7, β 93.7, γ 90.0
Na 0.282 0.714 0.450
Na 0.305 0.740 0.630
Na 0.766 0.981 0.538
Na 0.239 0.213 0.450
Na 0.315 0.241 0.630
Na 0.805 0.480 0.538
Li 0.810 0.003 0.705
Li 0.805 0.503 0.706
Ga 0.621 0.025 0.859
Ga 0.334 0.767 0.819
Ga 0.630 0.523 0.859
Ga 0.326 0.268 0.820
Cu 0.588 0.942 0.208
Cu 0.101 0.788 0.284
Cu 0.031 0.786 0.974
Cu 0.809 0.442 0.207
Cu 0.335 0.289 0.285
Cu 0.215 0.287 0.967
Ag 0.306 0.747 0.128
Ag 0.761 0.048 0.042
Ag 0.858 0.963 0.364
Ag 0.048 0.246 0.127
Ag 0.554 0.552 0.044
Ag 0.619 0.463 0.364
I 0.233 0.999 0.046
I 0.187 0.034 0.215
I 0.773 0.797 0.127
I 0.693 0.697 0.277
I 0.779 0.719 0.449
I 0.325 0.954 0.363
I 0.269 0.977 0.540
I 0.334 0.005 0.720
I 0.805 0.742 0.627
I 0.859 0.765 0.782
I 0.605 0.777 0.955
I 0.099 0.030 0.899
I 0.082 0.497 0.045
I 0.214 0.534 0.215
I 0.582 0.295 0.127
I 0.739 0.197 0.277
I 0.741 0.219 0.449
I 0.151 0.454 0.363
I 0.302 0.478 0.540
I 0.332 0.503 0.720
I 0.814 0.243 0.627
I 0.855 0.263 0.782
I 0.640 0.280 0.956
I 0.108 0.537 0.898
Na has 6 I at 2.86–2.98 Å; Li has 6 I at 2.65–3.11 Å; Ga has 6 I at 2.87–3.30 Å; Cu has 4 or 5 I at 2.49–2.98 Å; Ag has 6 I at 2.76–3.18 Å.

VASP's OSZICAR for P1 at 12 GPa, and the stress from its OUTCAR, to which the script adds a correction for the finite basis (the Pulay stress):
       N       E                     dE             d eps       ncg     rms          rms(c)
DAV:   1    -0.851807194130E+03   -0.85181E+03   -0.16722E+01  6510   0.245E+01    0.960E+00
DAV:   2    -0.851146121241E+03    0.66107E+00   -0.70800E+00  5550   0.260E+01    0.763E+00
DAV:   3    -0.851151369598E+03   -0.52484E-02   -0.19765E+00  6435   0.855E+00    0.594E+00
DAV:   4    -0.851192498316E+03   -0.41129E-01   -0.49760E-01  6795   0.174E+00    0.544E+00
DAV:   5    -0.851200447160E+03   -0.79488E-02   -0.24509E-01  6270   0.439E+00    0.459E+00
DAV:   6    -0.851196770531E+03    0.36766E-02   -0.15381E-01  6780   0.291E+00    0.279E+00
DAV:   7    -0.851189170990E+03    0.75995E-02   -0.12688E-01  6855   0.271E+00    0.112E+00
DAV:   8    -0.851195867539E+03   -0.66965E-02   -0.67446E-02  6675   0.158E+00    0.196E+00
DAV:   9    -0.851211969021E+03   -0.16101E-01   -0.50057E-02  7080   0.142E+00    0.401E+00
DAV:  10    -0.851198213213E+03    0.13756E-01   -0.23495E-02  5610   0.143E+00    0.238E+00
DAV:  11    -0.851194004574E+03    0.42086E-02   -0.28946E-02  6930   0.975E-01    0.130E+00
DAV:  12    -0.851194597894E+03   -0.59332E-03   -0.63755E-03  5895   0.227E-01    0.123E+00
DAV:  13    -0.851194971070E+03   -0.37318E-03   -0.11245E-03  6810   0.110E-01    0.166E+00
DAV:  14    -0.851195472706E+03   -0.50164E-03   -0.46132E-04  6480   0.660E-02    0.226E+00
DAV:  15    -0.851195660995E+03   -0.18829E-03   -0.28919E-04  5745   0.135E-01    0.217E+00
DAV:  16    -0.851195095106E+03    0.56589E-03   -0.78574E-04  7020   0.115E-01    0.905E-01
DAV:  17    -0.851194643355E+03    0.45175E-03   -0.33067E-04  5895   0.144E-01    0.767E-01
DAV:  18    -0.851194254066E+03    0.38929E-03   -0.50824E-04  6210   0.117E-01    0.349E-01
DAV:  19    -0.851194074763E+03    0.17930E-03   -0.24196E-04  5520   0.660E-02    0.149E-01
DAV:  20    -0.851193994259E+03    0.80504E-04   -0.10048E-04  4290   0.832E-02    0.102E-01
DAV:  21    -0.851193973082E+03    0.21177E-04   -0.24147E-04  5745   0.873E-02    0.320E-02
DAV:  22    -0.851193968544E+03    0.45380E-05   -0.77478E-05  3240   0.267E-02
   1 F= -.85119397E+03 E0= -.85119397E+03  d E =-.141843E-24
  in kB     117.25179   117.44594   117.71444    -0.01430     0.19658     0.00555
  external pressure =      117.47 kB  Pullay stress =        0.00 kB

P2 at 12 GPa, as DFT relaxed it:
P1; a 5.886, b 7.768, c 23.711, α 92.4, β 93.5, γ 90.1
Na 0.757 0.783 0.553
Na 0.689 0.760 0.373
Na 0.236 0.019 0.465
Na 0.717 0.283 0.552
Na 0.697 0.259 0.373
Na 0.196 0.519 0.465
Li 0.185 0.998 0.298
Li 0.191 0.498 0.298
Ga 0.385 0.980 0.144
Ga 0.673 0.735 0.184
Ga 0.369 0.481 0.143
Ga 0.668 0.242 0.186
Cu 0.406 0.051 0.795
Cu 0.662 0.707 0.718
Cu 0.971 0.733 0.035
Cu 0.190 0.552 0.797
Cu 0.894 0.210 0.718
Cu 0.956 0.220 0.030
Ag 0.944 0.753 0.876
Ag 0.230 0.942 0.964
Ag 0.143 0.035 0.639
Ag 0.690 0.245 0.874
Ag 0.438 0.442 0.957
Ag 0.375 0.535 0.638
I 0.761 0.002 0.958
I 0.809 0.961 0.788
I 0.412 0.704 0.876
I 0.257 0.797 0.726
I 0.255 0.779 0.554
I 0.674 0.042 0.640
I 0.732 0.021 0.463
I 0.667 0.997 0.284
I 0.190 0.758 0.376
I 0.145 0.739 0.221
I 0.407 0.717 0.047
I 0.901 0.977 0.106
I 0.914 0.497 0.957
I 0.784 0.463 0.789
I 0.223 0.194 0.876
I 0.304 0.299 0.726
I 0.220 0.279 0.554
I 0.845 0.541 0.640
I 0.699 0.521 0.463
I 0.669 0.498 0.283
I 0.196 0.258 0.376
I 0.144 0.238 0.222
I 0.387 0.224 0.048
I 0.892 0.473 0.105
Na has 6 I at 2.86–2.96 Å; Li has 6 I at 2.65–3.07 Å; Ga has 6 I at 2.86–3.28 Å; Cu has 4 or 5 I at 2.48–2.81 Å; Ag has 6 I at 2.76–3.17 Å.

VASP's OSZICAR for P2 at 12 GPa, and the stress from its OUTCAR, to which the script adds a correction for the finite basis (the Pulay stress):
       N       E                     dE             d eps       ncg     rms          rms(c)
DAV:   1    -0.851735654254E+03   -0.85174E+03   -0.17114E+01  6555   0.246E+01    0.949E+00
DAV:   2    -0.851060559805E+03    0.67509E+00   -0.70146E+00  5475   0.256E+01    0.765E+00
DAV:   3    -0.851063317010E+03   -0.27572E-02   -0.19864E+00  6435   0.860E+00    0.588E+00
DAV:   4    -0.851104622620E+03   -0.41306E-01   -0.49819E-01  6840   0.166E+00    0.534E+00
DAV:   5    -0.851114785118E+03   -0.10162E-01   -0.26652E-01  6240   0.460E+00    0.435E+00
DAV:   6    -0.851110288640E+03    0.44965E-02   -0.17105E-01  6795   0.312E+00    0.257E+00
DAV:   7    -0.851101642929E+03    0.86457E-02   -0.14477E-01  6945   0.288E+00    0.101E+00
DAV:   8    -0.851106647839E+03   -0.50049E-02   -0.62837E-02  6510   0.947E-01    0.193E+00
DAV:   9    -0.851121758225E+03   -0.15110E-01   -0.59333E-02  6435   0.202E+00    0.464E+00
DAV:  10    -0.851109115851E+03    0.12642E-01   -0.29391E-02  5685   0.158E+00    0.194E+00
DAV:  11    -0.851106878892E+03    0.22370E-02   -0.17422E-02  7155   0.642E-01    0.120E+00
DAV:  12    -0.851107176999E+03   -0.29811E-03   -0.27888E-03  6000   0.145E-01    0.127E+00
DAV:  13    -0.851107431216E+03   -0.25422E-03   -0.76754E-04  6630   0.651E-02    0.162E+00
DAV:  14    -0.851107823364E+03   -0.39215E-03   -0.34700E-04  5820   0.450E-02    0.216E+00
DAV:  15    -0.851107860082E+03   -0.36717E-04   -0.85574E-05  4605   0.240E-02    0.220E+00
DAV:  16    -0.851107917649E+03   -0.57567E-04   -0.36563E-05  4065   0.257E-02    0.236E+00
DAV:  17    -0.851107449075E+03    0.46857E-03   -0.10920E-04  4665   0.791E-02    0.157E+00
DAV:  18    -0.851107010438E+03    0.43864E-03   -0.22394E-03  7290   0.132E-01    0.718E-01
DAV:  19    -0.851106754966E+03    0.25547E-03   -0.33657E-04  5985   0.109E-01    0.604E-01
DAV:  20    -0.851106565009E+03    0.18996E-03   -0.31438E-04  6315   0.115E-01    0.361E-01
DAV:  21    -0.851106357050E+03    0.20796E-03   -0.57564E-04  6030   0.183E-01    0.174E-01
DAV:  22    -0.851106433342E+03   -0.76293E-04   -0.45331E-04  6285   0.630E-02    0.127E-01
DAV:  23    -0.851106441574E+03   -0.82319E-05   -0.27270E-05  3330   0.180E-02
   1 F= -.85110644E+03 E0= -.85110644E+03  d E =-.110424E-16
  in kB     118.48690   118.45163   118.42797    -0.02230     0.03834    -0.09721
  external pressure =      118.46 kB  Pullay stress =        0.00 kB

S7 at 12 GPa, as DFT relaxed it:
Pm; a 5.712, b 3.913, c 24.076, α 90.0, β 92.1, γ 90.0
Na 1b 0.311 0.500 0.945
Na 1b 0.337 0.500 0.123
Na 1a 0.825 0.000 0.033
Li 1a 0.847 0.000 0.197
Ga 1b 0.334 0.500 0.311
Ga 1a 0.627 0.000 0.349
Cu 1b 0.324 0.500 0.780
Cu 1b 0.311 0.500 0.629
Cu 1a 0.813 0.000 0.695
Ag 1a 0.765 0.000 0.526
Ag 1a 0.797 0.000 0.859
Ag 1b 0.071 0.500 0.478
I 1a 0.262 0.000 0.553
I 1b 0.811 0.500 0.945
I 1b 0.770 0.500 0.620
I 1b 0.790 0.500 0.772
I 1a 0.279 0.000 0.703
I 1a 0.296 0.000 0.856
I 1a 0.325 0.000 0.034
I 1b 0.593 0.500 0.445
I 1b 0.837 0.500 0.120
I 1b 0.866 0.500 0.272
I 1a 0.353 0.000 0.211
I 1a 0.099 0.000 0.389
Na has 6 I at 2.85–2.91 Å; Li has 6 I at 2.67–2.90 Å; Ga has 6 I at 2.80–3.21 Å; Cu has 6 I at 2.64–3.09 Å; Ag has 6 I at 2.82–3.12 Å.

VASP's OSZICAR for S7 at 12 GPa, and the stress from its OUTCAR, to which the script adds a correction for the finite basis (the Pulay stress):
       N       E                     dE             d eps       ncg     rms          rms(c)
DAV:   1    -0.425364789539E+03   -0.42536E+03   -0.66037E+00  5184   0.159E+01    0.547E+00
DAV:   2    -0.425281584944E+03    0.83205E-01   -0.12374E+00  5288   0.125E+01    0.460E+00
DAV:   3    -0.425287214594E+03   -0.56296E-02   -0.30238E-01  6024   0.476E+00    0.373E+00
DAV:   4    -0.425294280040E+03   -0.70654E-02   -0.89773E-02  5960   0.169E+00    0.313E+00
DAV:   5    -0.425296967739E+03   -0.26877E-02   -0.35039E-02  5864   0.218E+00    0.253E+00
DAV:   6    -0.425298988585E+03   -0.20208E-02   -0.43304E-02  6136   0.199E+00    0.992E-01
DAV:   7    -0.425298220189E+03    0.76840E-03   -0.14580E-02  5464   0.114E+00    0.732E-01
DAV:   8    -0.425299247259E+03   -0.10271E-02   -0.86845E-03  6408   0.403E-01    0.136E+00
DAV:   9    -0.425299792345E+03   -0.54509E-03   -0.18888E-03  5768   0.144E-01    0.207E+00
DAV:  10    -0.425299872702E+03   -0.80357E-04   -0.47289E-04  5696   0.812E-02    0.223E+00
DAV:  11    -0.425299271074E+03    0.60163E-03   -0.20202E-04  5512   0.108E-01    0.130E+00
DAV:  12    -0.425298917392E+03    0.35368E-03   -0.47950E-04  6080   0.141E-01    0.388E-01
DAV:  13    -0.425298959043E+03   -0.41651E-04   -0.78060E-05  4528   0.374E-02    0.458E-01
DAV:  14    -0.425298956252E+03    0.27905E-05   -0.61390E-06  2672   0.242E-02
   1 F= -.42529896E+03 E0= -.42529896E+03  d E =-.102379E-14
  in kB     117.71744   117.94360   117.63731     0.00000     0.00000    -0.02788
  external pressure =      117.77 kB  Pullay stress =        0.00 kB

GaCuI4 at 12 GPa, as DFT relaxed it:
P-1; a 7.050, b 7.505, c 9.610, α 67.1, β 71.4, γ 75.0
Ga 1b 0.000 0.000 0.500
Ga 2i 0.333 0.824 0.167
Cu 1g 0.000 0.500 0.500
Cu 2i 0.336 0.334 0.167
I 2i 0.705 0.312 0.521
I 2i 0.718 0.808 0.524
I 2i 0.044 0.144 0.187
I 2i 0.625 0.522 0.143
I 2i 0.047 0.640 0.191
I 2i 0.618 0.023 0.145
Ga has 6 I at 2.64–2.75 Å; Cu has 6 I at 2.66–2.72 Å.

VASP's OSZICAR for GaCuI4 at 12 GPa, and the stress from its OUTCAR, to which the script adds a correction for the finite basis (the Pulay stress):
       N       E                     dE             d eps       ncg     rms          rms(c)
DAV:   1    -0.359270018341E+03   -0.35927E+03   -0.62783E+00  8916   0.273E+01    0.851E+00
DAV:   2    -0.359551526344E+03   -0.28151E+00   -0.13366E+01  7912   0.358E+01    0.975E+00
DAV:   3    -0.358832855946E+03    0.71867E+00   -0.17339E+00  7680   0.215E+01    0.423E+00
DAV:   4    -0.358858903921E+03   -0.26048E-01   -0.18546E+00 10120   0.116E+01    0.401E+00
DAV:   5    -0.358837488928E+03    0.21415E-01   -0.34626E-01  8916   0.560E+00    0.238E+00
DAV:   6    -0.358844702677E+03   -0.72137E-02   -0.74951E-02  9512   0.326E+00    0.258E+00
DAV:   7    -0.358842605634E+03    0.20970E-02   -0.25481E-02  9602   0.167E+00    0.247E+00
DAV:   8    -0.358844536671E+03   -0.19310E-02   -0.11516E-02 10104   0.573E-01    0.193E+00
DAV:   9    -0.358839858182E+03    0.46785E-02   -0.20380E-02  9010   0.158E+00    0.396E-01
DAV:  10    -0.358839657256E+03    0.20093E-03   -0.54857E-03  9104   0.704E-01    0.320E-01
DAV:  11    -0.358839627929E+03    0.29327E-04   -0.69901E-04  7522   0.123E-01    0.298E-01
DAV:  12    -0.358839559340E+03    0.68589E-04   -0.17701E-04  8184   0.660E-02    0.300E-01
DAV:  13    -0.358838996684E+03    0.56266E-03   -0.17577E-04  7202   0.155E-01    0.418E-01
DAV:  14    -0.358839400012E+03   -0.40333E-03   -0.70630E-05  7352   0.774E-02    0.153E-01
DAV:  15    -0.358839252884E+03    0.14713E-03   -0.32418E-05  5816   0.657E-02    0.509E-02
DAV:  16    -0.358839205104E+03    0.47780E-04   -0.20406E-05  5656   0.326E-02    0.682E-02
DAV:  17    -0.358839221713E+03   -0.16609E-04   -0.48645E-06  4344   0.156E-02    0.446E-02
DAV:  18    -0.358839235744E+03   -0.14031E-04   -0.13596E-06  4176   0.751E-03    0.278E-02
DAV:  19    -0.358839254609E+03   -0.18864E-04   -0.92746E-07  4136   0.864E-03    0.168E-02
DAV:  20    -0.358839246918E+03    0.76907E-05   -0.37175E-06  4088   0.216E-02    0.755E-03
DAV:  21    -0.358839252564E+03   -0.56462E-05   -0.31460E-06  4000   0.684E-03    0.109E-02
DAV:  22    -0.358839251734E+03    0.82987E-06   -0.10500E-06  3936   0.712E-03
   1 F= -.35883925E+03 E0= -.35883925E+03  d E =-.154479E-10
  in kB     117.86199   116.98219   117.76074    -0.21597    -0.27304     0.21257
  external pressure =      117.53 kB  Pullay stress =        0.00 kB

AgI at 12 GPa, as DFT relaxed it:
Pmmn (origin choice 1); a 4.091, b 6.492, c 7.160, α 90.0, β 90.0, γ 90.0
Ag 4e 0.500 0.221 0.260
I 2b 0.000 0.500 0.398
I 2a 0.500 0.500 0.938
Ag has 6 I at 2.84–2.93 Å.

VASP's OSZICAR for AgI at 12 GPa, and the stress from its OUTCAR, to which the script adds a correction for the finite basis (the Pulay stress):
       N       E                     dE             d eps       ncg     rms          rms(c)
DAV:   1    -0.173238097201E+03   -0.17324E+03   -0.29045E+00  4492   0.144E+01    0.299E+00
DAV:   2    -0.173211753349E+03    0.26344E-01   -0.24124E-01  5144   0.703E+00    0.246E+00
DAV:   3    -0.173212347852E+03   -0.59450E-03   -0.42488E-02  5160   0.141E+00    0.896E-01
DAV:   4    -0.173211865521E+03    0.48233E-03   -0.98638E-03  4712   0.161E+00    0.259E-01
DAV:   5    -0.173211620805E+03    0.24472E-03   -0.25180E-03  5026   0.742E-01    0.815E-02
DAV:   6    -0.173211628941E+03   -0.81361E-05   -0.13549E-04  4822   0.124E-01    0.373E-02
DAV:   7    -0.173211635928E+03   -0.69877E-05   -0.20400E-05  3810   0.522E-02    0.119E-02
DAV:   8    -0.173211642159E+03   -0.62306E-05   -0.94567E-06  2924   0.293E-02    0.879E-03
DAV:   9    -0.173211641741E+03    0.41752E-06   -0.25627E-06  1986   0.199E-02
   1 F= -.17321164E+03 E0= -.17321164E+03  d E =-.111029E-32
  in kB     113.53650   115.51365   116.49772     0.00000     0.00000     0.00000
  external pressure =      115.18 kB  Pullay stress =        0.00 kB

GaCu3 at 12 GPa, as DFT relaxed it:
Pmmn (origin choice 1); a 4.095, b 4.996, c 4.386, α 90.0, β 90.0, γ 90.0
Ga 2b 0.000 0.500 0.667
Cu 2a 0.000 0.000 0.665
Cu 4e 0.000 0.249 0.164
Ga has 12 neighbours at 2.50–2.54 Å; Cu has 12 neighbours at 2.49–2.54 Å.

VASP's OSZICAR for GaCu3 at 12 GPa, and the stress from its OUTCAR, to which the script adds a correction for the finite basis (the Pulay stress):
       N       E                     dE             d eps       ncg     rms          rms(c)
DAV:   1    -0.865431654460E+02   -0.86543E+02   -0.47854E+00 15760   0.313E+01    0.104E+01
DAV:   2    -0.861896734193E+02    0.35349E+00   -0.46964E+00 13528   0.499E+01    0.679E+00
DAV:   3    -0.859559697108E+02    0.23370E+00   -0.12129E+00 13584   0.322E+01    0.265E+00
DAV:   4    -0.859365048096E+02    0.19465E-01   -0.18588E-01 17304   0.103E+01    0.243E+00
DAV:   5    -0.859481922948E+02   -0.11687E-01   -0.10575E-01 17480   0.246E+00    0.308E+00
DAV:   6    -0.859458677147E+02    0.23246E-02   -0.17883E-02 16992   0.129E+00    0.583E+00
DAV:   7    -0.859483151144E+02   -0.24474E-02   -0.15580E-02 17788   0.174E+00    0.160E+00
DAV:   8    -0.859484994008E+02   -0.18429E-03   -0.27342E-03 15472   0.402E-01    0.149E+00
DAV:   9    -0.859479939971E+02    0.50540E-03   -0.26793E-04 15392   0.448E-01    0.552E-01
DAV:  10    -0.859480923466E+02   -0.98350E-04   -0.11397E-04 13684   0.123E-01    0.763E-01
DAV:  11    -0.859478742901E+02    0.21806E-03   -0.48151E-05 13724   0.785E-02    0.121E-01
DAV:  12    -0.859478591881E+02    0.15102E-04   -0.60367E-06 11564   0.507E-02    0.844E-02
DAV:  13    -0.859478434516E+02    0.15737E-04   -0.16217E-05 13584   0.354E-02    0.227E-02
DAV:  14    -0.859478487721E+02   -0.53205E-05   -0.87433E-07  9072   0.129E-02    0.349E-02
DAV:  15    -0.859478412926E+02    0.74795E-05   -0.92616E-07  8188   0.967E-03    0.542E-03
DAV:  16    -0.859478406696E+02    0.62301E-06   -0.53344E-07  7260   0.672E-03
   1 F= -.85947841E+02 E0= -.85940061E+02  d E =-.155583E-01
  in kB     100.25236   108.08923    97.23139     0.00000     0.00000     0.00000
  external pressure =      101.86 kB  Pullay stress =        0.00 kB

LiI at 12 GPa, as DFT relaxed it:
P63/mmc; a 3.839, b 3.839, c 6.275, α 90.0, β 90.0, γ 120.0
Li 2a 0.000 0.000 0.500
I 2d 0.333 0.667 0.750
Li has 6 I at 2.72 Å.

VASP's OSZICAR for LiI at 12 GPa, and the stress from its OUTCAR, to which the script adds a correction for the finite basis (the Pulay stress):
       N       E                     dE             d eps       ncg     rms          rms(c)
DAV:   1    -0.615197344840E+02   -0.61520E+02   -0.67479E-01  1304   0.533E+00    0.228E+00
DAV:   2    -0.615231993229E+02   -0.34648E-02   -0.17058E-02  1472   0.838E-01    0.127E+00
DAV:   3    -0.615254681863E+02   -0.22689E-02   -0.26200E-03  1336   0.321E-01    0.173E-01
DAV:   4    -0.615255792921E+02   -0.11111E-03   -0.96588E-05  1456   0.521E-02    0.109E-01
DAV:   5    -0.615254820812E+02    0.97211E-04   -0.46450E-05  1384   0.438E-02    0.570E-02
DAV:   6    -0.615254296387E+02    0.52442E-04   -0.46749E-06  1416   0.156E-02    0.877E-03
DAV:   7    -0.615254305670E+02   -0.92828E-06   -0.59368E-07   928   0.524E-03
   1 F= -.61525431E+02 E0= -.61525431E+02  d E =-.454772E-41
  in kB     117.50264   117.50264   118.41019    -0.00000     0.00000     0.00000
  external pressure =      117.81 kB  Pullay stress =        0.00 kB

NaI at 12 GPa, as DFT relaxed it:
Fm-3m; a 5.773, b 5.773, c 5.773, α 90.0, β 90.0, γ 90.0
Na 4b 0.500 0.000 0.000
I 4a 0.000 0.000 0.000
Na has 6 I at 2.89 Å.

VASP's OSZICAR for NaI at 12 GPa, and the stress from its OUTCAR, to which the script adds a correction for the finite basis (the Pulay stress):
       N       E                     dE             d eps       ncg     rms          rms(c)
DAV:   1    -0.301117908841E+02   -0.30112E+02   -0.47949E-01   864   0.455E+00    0.174E+00
DAV:   2    -0.301074878717E+02    0.43030E-02   -0.30739E-02   948   0.178E+00    0.118E+00
DAV:   3    -0.301064769344E+02    0.10109E-02   -0.58112E-03  1040   0.879E-01    0.165E-01
DAV:   4    -0.301062904935E+02    0.18644E-03   -0.57075E-04  1068   0.264E-01    0.563E-02
DAV:   5    -0.301061838501E+02    0.10664E-03   -0.39783E-05  1060   0.506E-02    0.210E-02
DAV:   6    -0.301061402013E+02    0.43649E-04   -0.34939E-06   956   0.162E-02    0.685E-03
DAV:   7    -0.301061389362E+02    0.12651E-05   -0.16772E-07   616   0.336E-03    0.332E-03
DAV:   8    -0.301061387578E+02    0.17837E-06   -0.29760E-08   544   0.126E-03
   1 F= -.30106139E+02 E0= -.30106139E+02  d E =-.958476E-24
  in kB     119.89634   119.89634   119.89634    -0.00000     0.00000    -0.00000
  external pressure =      119.90 kB  Pullay stress =        0.00 kB

Ag at 12 GPa, as DFT relaxed it:
Fm-3m; a 3.969, b 3.969, c 3.969, α 90.0, β 90.0, γ 90.0
Ag 4b 0.500 0.000 0.000
Ag has 12 neighbours at 2.81 Å.

VASP's OSZICAR for Ag at 12 GPa, and the stress from its OUTCAR, to which the script adds a correction for the finite basis (the Pulay stress):
       N       E                     dE             d eps       ncg     rms          rms(c)
DAV:   1    -0.187327886686E+02   -0.18733E+02   -0.29990E-01  8168   0.793E+00    0.911E-01
DAV:   2    -0.187205209627E+02    0.12268E-01   -0.17002E-02  7968   0.272E+00    0.443E-01
DAV:   3    -0.187201939274E+02    0.32704E-03   -0.10408E-03  7072   0.292E-01    0.215E-01
DAV:   4    -0.187197566352E+02    0.43729E-03   -0.41996E-04  6784   0.280E-01    0.180E-02
DAV:   5    -0.187197679288E+02   -0.11294E-04   -0.11397E-05  7368   0.277E-02    0.844E-03
DAV:   6    -0.187197688842E+02   -0.95540E-06   -0.60055E-07  6600   0.710E-03    0.224E-03
DAV:   7    -0.187197685506E+02    0.33365E-06   -0.13347E-07  5056   0.413E-03    0.448E-04
DAV:   8    -0.187197687709E+02   -0.22038E-06   -0.53907E-08  4120   0.254E-03
   1 F= -.18719769E+02 E0= -.18719438E+02  d E =-.662397E-03
  in kB     104.41912   104.41912   104.41912    -0.00000    -0.00000     0.00000
  external pressure =      104.42 kB  Pullay stress =        0.00 kB
